# A search for the first reaction for S1: Ta3Al5Te12N2

Its self-consistent runs, the preliminary ones and those for corrections included. Energies and band edges depend on the cutoff and k-points, and different programs and functionals share no zero
| Program | Functional | Cutoff (eV) | Cell | Å³/atom | k-points | Energy (eV) | Pressure (GPa) | Largest force (eV/Å) |
| --- | --- | --- | --- | --- | --- | --- | --- | --- |
| VASP | r2scan+rvv10 (spin) | 500 | Al2N2 | 10.408 | 21 | −38.05245 |  | 0.0016 |
| VASP | r2scan+rvv10 | 600 | Al2N2 | 10.348 | 15 | −38.04971 | 0.057 | 0.0006 |
| VASP | r2scan+rvv10 | 600 | Al2N2 | 10.348 | 56 | −38.05494 | 0.065 | 0.0033 |
| VASP | r2scan+rvv10 (spin) | 500 | Al16Te24 | 34.931 | 3 | −733.38029 |  | 0.0715 |
| VASP | r2scan+rvv10 | 600 | Al16Te24 | 33.431 | 3 | −733.45529 | 0.019 | 0.0060 |
| VASP | r2scan+rvv10 | 600 | Al16Te24 | 33.431 | 8 | −733.56705 | 0.002 | 0.0239 |
| VASP | r2scan+rvv10 (spin) | 500 | Ta4Te12 | 29.323 | 6 | −511.01486 |  | 0.3734 |
| VASP | r2scan+rvv10 | 600 | Ta4Te12 | 27.647 | 6 | −511.23868 | −0.017 | 0.0194 |
| VASP | r2scan+rvv10 | 600 | Ta4Te12 | 27.647 | 26 | −511.19658 | 0.136 | 0.0947 |
| VASP | r2scan+rvv10 (spin) | 500 | Ta4Te12 | 27.647 | 20 | −511.16764 |  | 0.1150 |
| VASP | r2scan+rvv10 | 500 | Ta4Te12 | 27.647 | 20 | −511.16764 |  | 0.1148 |
| VASP | r2scan+rvv10 | 600 | Ta4Te12 | 27.647 | 35 | −511.19339 | 0.135 | 0.0945 |
| VASP | r2scan+rvv10 (spin) | 500 | Ta3Te6 | 28.478 | 9 | −307.29369 |  | 0.1103 |
| VASP | r2scan+rvv10 (spin) | 600 | Ta3Te6 | 26.796 | 13 | −307.39054 | 0.010 | 0.0181 |
| VASP | r2scan+rvv10 (spin) | 600 | Ta3Te6 | 26.796 | 13 | −307.39055 | 0.007 | 0.0176 |
| VASP | r2scan+rvv10 (spin) | 500 | Ta3Te6 | 26.796 | 35 | −307.34752 |  | 0.1143 |
| VASP | r2scan+rvv10 | 500 | Ta3Te6 | 26.796 | 35 | −307.34752 |  | 0.1135 |
| VASP | r2scan+rvv10 | 600 | Ta3Te6 | 26.796 | 64 | −307.36762 | 0.099 | 0.1019 |
| VASP | r2scan+rvv10 | 600 | Ta3Te6 | 26.804 | 64 | −307.37714 | −0.033 | 0.0131 |
| VASP | r2scan+rvv10 (spin) | 500 | Mg4O8 | 9.434 | 8 | −85.56784 |  | 0.1088 |
| VASP | r2scan+rvv10 | 600 | Mg4O8 | 9.289 | 6 | −85.58660 | 0.085 | 0.0065 |
| VASP | r2scan+rvv10 | 600 | Mg4O8 | 9.289 | 22 | −85.58614 | 0.089 | 0.0067 |
| VASP | r2scan+rvv10 (spin) | 500 | Mg1O1 | 9.263 | 16 | −15.89598 |  | 0.0000 |
| VASP | r2scan+rvv10 | 600 | Mg1O1 | 9.173 | 16 | −15.89379 | 0.041 | 0.0000 |
| VASP | r2scan+rvv10 | 600 | Mg1O1 | 9.173 | 47 | −15.89402 | 0.042 | 0.0000 |
| VASP | r2scan+rvv10 (spin) | 500 | Mg12O12 | 9.341 | 7 | −189.66485 |  | 0.0317 |
| VASP | r2scan+rvv10 | 600 | Mg12O12 | 9.227 | 6 | −189.64492 | 0.024 | 0.0032 |
| VASP | r2scan+rvv10 | 600 | Mg12O12 | 9.227 | 14 | −189.64770 | 0.016 | 0.0028 |
| VASP | r2scan+rvv10 (spin) | 500 | Mg8O8 | 9.372 | 8 | −126.07959 |  | 0.0653 |
| VASP | r2scan+rvv10 | 600 | Mg8O8 | 9.251 | 8 | −126.07333 | 0.035 | 0.0068 |
| VASP | r2scan+rvv10 | 600 | Mg8O8 | 9.251 | 21 | −126.07379 | 0.041 | 0.0067 |
| VASP | r2scan+rvv10 (spin) | 500 | Al4O6 | 8.514 | 13 | −95.09788 |  | 0.0294 |
| VASP | r2scan+rvv10 | 600 | Al4O6 | 8.441 | 10 | −95.10422 | 0.030 | 0.0027 |
| VASP | r2scan+rvv10 | 600 | Al4O6 | 8.441 | 32 | −95.10554 | 0.064 | 0.0028 |
| VASP | r2scan+rvv10 (spin) | 500 | Al2Mg1Te4 | 32.636 | 6 | −123.13906 |  | 0.0212 |
| VASP | r2scan+rvv10 | 600 | Al2Mg1Te4 | 32.730 | 5 | −122.97201 | 0.011 | 0.0045 |
| VASP | r2scan+rvv10 | 600 | Al2Mg1Te4 | 32.730 | 21 | −123.15019 | −0.235 | 0.0729 |
